# Adsorption in HSE06 for S3: TlPPo3

Its self-consistent runs, the preliminary ones and those for corrections included. Energies and band edges depend on the program, functional, cutoff and k-points. A slab's relaxation and its final run needn't count their band edges from one zero. A gap that is reported also takes in k-points off these meshes. This build of our DFT code has its own zero of energy, so its totals and levels can't be compared with an earlier build's, and its gaps can differ too
| Program | Functional | Cutoff (eV) | Cell | Å³/atom | k-points | Energy (eV) | Band edges on its mesh (eV) | Pressure (GPa) | Largest force (eV/Å) |
| --- | --- | --- | --- | --- | --- | --- | --- | --- | --- |
| Our DFT code | r2scan+rvv10 | 500 | Tl8P8Po24 | 34.842 | 5 | −38.80039 |  | −0.139 | 0.3031 |
| Our DFT code | r2scan+rvv10 | 500 | Tl8P8Po24 | 34.303 | 16 | −39.18077 |  | −0.001 | 0.0032 |
| Our DFT code | r2scan+rvv10 | 500 | Tl8P8Po24 | 34.252 | 41 | −39.11622 |  | −0.002 | 0.0135 |
| Our DFT code | r2scan+rvv10 | 500 | P8Po24Tl8 | 67.545 | 10 | −35.43242 |  | −0.095 | 0.5707 |
| Our DFT code | r2scan+rvv10 | 500 | P8Po24Tl8 | 67.545 | 10 | −35.44130 |  | −0.081 | 0.5323 |
| Our DFT code | r2scan+rvv10 | 500 | P8Po24Tl8 | 67.545 | 10 | −35.43750 |  | −0.089 | 0.5714 |
| Our DFT code | r2scan+rvv10 | 500 | P8Po24Tl8N1 | 65.898 | 4 | −41.82174 |  | −0.102 | 0.6040 |
| Our DFT code | r2scan+rvv10 | 500 | P8Po24Tl8 | 67.545 | 4 | −33.97647 |  | −0.036 | 0.5522 |
| Our DFT code | r2scan+rvv10 | 500 | P8Po24Tl8N1 | 65.898 | 6 | −43.47831 |  | −0.146 | 0.7561 |
| Our DFT code | r2scan+rvv10 | 500 | P8Po24Tl8 | 67.545 | 6 | −35.81940 |  | −0.070 | 0.5421 |
| Our DFT code | r2scan+rvv10 | 500 | P8Po24Tl8N1 | 65.898 | 11 | −42.98895 |  | −0.145 | 0.7978 |
| Our DFT code | r2scan+rvv10 | 500 | P8Po24Tl8 | 67.545 | 11 | −35.35256 |  | −0.072 | 0.5082 |
| Our DFT code | r2scan+rvv10 | 500 | P8Po24Tl8 | 67.545 | 6 | −35.85908 |  | −0.129 | 0.5021 |
| Our DFT code | r2scan+rvv10 | 500 | P8Po24Tl8 | 67.545 | 11 | −35.36473 |  | −0.128 | 0.5052 |
| Our DFT code | r2scan+rvv10 | 500 | N2 | 975.000 | 1 | −17.63309 | −10.7074 −1.5517 | 0.000 | 0.0017 |
| Our DFT code | hse06+d4 | 420 | P8Po24Tl8 | 67.545 | 4 | −171.26399 |  |  | 0.6583 |
| Our DFT code | hse06+d4 | 420 | P8Po24Tl8N1 | 65.898 | 4 | −180.41214 |  |  | 0.8929 |
| Our DFT code | r2scan+rvv10 | 500 | P8Po24Tl8N1 | 65.898 | 4 | −41.81960 |  |  | 0.7946 |
| Our DFT code | r2scan+rvv10 | 500 | P8Po24Tl8N1 | 65.898 | 11 | −42.98895 |  |  | 0.7978 |
| Our DFT code | r2scan+rvv10 | 500 | P8Po24Tl8 | 67.545 | 4 | −33.97647 |  |  | 0.5522 |
| Our DFT code | r2scan+rvv10 | 500 | P8Po24Tl8 | 67.545 | 11 | −35.35256 |  |  | 0.5082 |
| Our DFT code | hse06+d4 | 420 | N2 | 975.000 | 1 | −20.67776 | −11.7878 −0.9510 |  | 0.5411 |
| Our DFT code | hse06+d4 (spin) | 420 | N1 | 1950.000 | 1 | −5.43267 | −9.7903 −0.3006 |  | 0.0000 |
